# Local structure and the atoms' vibrations: Sr3Y13Al4, polymorph S11

Sr3Y13Al4 is treated as an alloy, with no charges.

Local structure and the atoms' vibrations of polymorph S11: near contacts, from the learned potential's harmonic phonons
| Pair | Contacts in the primitive cell | Mean length (Å) | Static variance (Å²) | Thermal σ² at 20 K (Å²) | At 300 K | Range of lengths (Å) | Range of σ² at 300 K |
| --- | --- | --- | --- | --- | --- | --- | --- |
| Al–Al | 8 | 3.718 | 0.0000 | 0.0080 | 0.0368 | 3.718 to 3.718 | 0.0203 to 0.0849 |
| Sr–Al | 4 | 4.579 | 0.0018 | 0.0066 | 0.0315 | 4.525 to 4.640 | 0.0294 to 0.0332 |
| Y–Al | 64 | 3.123 | 0.0018 | 0.0041 | 0.0112 | 3.065 to 3.271 | 0.0101 to 0.0147 |
| Sr–Sr from 3.72 Å | 19 | 3.907 | 0.0300 | 0.0044 | 0.0236 | 3.718 to 4.181 | 0.0151 to 0.0345 |
| Sr–Sr from 4.43 Å | 2 | 4.428 | 0.0000 | 0.0061 | 0.0439 | 4.427 to 4.428 | 0.0439 to 0.0439 |
| Sr–Y | 27 | 3.963 | 0.0430 | 0.0043 | 0.0239 | 3.688 to 4.324 | 0.0167 to 0.0437 |
| Y–Y from 3.42 Å | 116 | 3.610 | 0.0076 | 0.0034 | 0.0143 | 3.424 to 3.889 | 0.0110 to 0.0244 |
| Y–Y from 4.24 Å | 8 | 4.375 | 0.0066 | 0.0047 | 0.0293 | 4.238 to 4.461 | 0.0271 to 0.0302 |

The atoms' vibrations in S11, where β is the reduced partition function ratio for a nominal isotope one unit heavier than the element's mean mass
| Element | Kinetic energy at 300 K (meV) | Mean force constant (N/m) | 1000 ln β per mass unit at 300 K | At 600 K |
| --- | --- | --- | --- | --- |
| Al | 42.26 | 76 | 4.82 | 1.22 |
| Sr | 39.36 | 41 | 0.25 | 0.06 |
| Y | 39.81 | 73 | 0.44 | 0.11 |

Limits and warnings
The motion is harmonic, so the peaks are symmetric. These values have no error bar of their own.
For these phonons DFT's structure of S11 was relaxed afresh in the learned potential, which changed it by −1.5% in volume and up to 0.44 Å in an atom's place. The phonons are those of the result, which can differ from the search's structure too.
With the force constants interpolated between the supercell's own wave vectors, S11 has imaginary modes down to 0.55i THz, which are left out of any sum that meets them. At q = (0, 1/2, 0) in the conventional cell's reciprocal axes, interpolation gives 0.55i THz, and a supercell that holds that wave vector gives 0.55i THz. So the structure may distort when cold, and values that hang on the lowest modes are unsure.
A shell ends at the widest gap in its distances that begins within 1.35 times the shortest. For loose contacts a small change of structure can move that end far, so their counts and means can't be compared between polymorphs. The Al–Al contacts stop at 3.718 Å, and the next is at 4.917 Å. The Sr–Al contacts stop at 4.640 Å, and the next is at 5.856 Å.

Wall time and hardware
The phonons, the pair distributions and the neutron spectra together, in the learned potential, for S11 (40 atoms in the cell): 64 s on one H100 and 20 CPU cores, both shared with up to five other calculations.
